# Phonons of S12 in DFT: FrMnCl3

Calculated with VASP (r²SCAN+rVV10) and phonopy.

## The displacements

| Run | Atom | Displacement (Å) | Energy above the undisplaced cell (meV) | Restoring force over displacement (eV/Å²) | Electronic steps |
| --- | --- | --- | --- | --- | --- |
| 1 | Cl 1 | 0.0200 0.0001 0.0001 | 0.91 | 4.502 | 26 |
| 2 | Cl 1 | 0.0076 0.0185 −0.0000 | 0.79 | 4.039 | 26 |
| 3 | Cl 1 | −0.0077 −0.0004 0.0185 | 0.82 | 3.794 | 25 |
| 4 | Cl 2 | 0.0200 0.0001 0.0001 | 0.97 | 4.346 | 22 |
| 5 | Cl 2 | 0.0076 0.0185 −0.0000 | 0.65 | 2.544 | 25 |
| 6 | Cl 2 | −0.0077 −0.0004 0.0185 | 0.40 | 2.535 | 25 |
| 7 | Cl 3 | 0.0200 0.0001 0.0001 | 0.38 | 2.045 | 26 |
| 8 | Cl 3 | 0.0076 0.0185 −0.0000 | 0.86 | 3.812 | 25 |
| 9 | Cl 3 | −0.0077 −0.0004 0.0185 | 0.71 | 4.040 | 25 |
| 10 | Cl 4 | 0.0200 0.0001 0.0001 | 0.48 | 2.048 | 25 |
| 11 | Cl 4 | 0.0076 0.0185 −0.0000 | 0.93 | 3.812 | 22 |
| 12 | Cl 4 | −0.0077 −0.0004 0.0185 | 0.81 | 4.061 | 25 |
| 13 | Cl 5 | 0.0200 0.0001 0.0001 | 0.99 | 4.301 | 25 |
| 14 | Cl 5 | 0.0076 0.0185 −0.0000 | 0.46 | 2.548 | 25 |
| 15 | Cl 5 | −0.0077 −0.0004 0.0185 | 0.51 | 2.538 | 25 |
| 16 | Cl 6 | 0.0200 0.0001 0.0001 | 0.79 | 4.469 | 22 |
| 17 | Cl 6 | 0.0076 0.0185 −0.0000 | 0.71 | 4.020 | 25 |
| 18 | Cl 6 | −0.0077 −0.0004 0.0185 | 0.84 | 3.797 | 26 |
| 19 | Cl 7 | 0.0200 0.0001 0.0001 | 0.68 | 4.500 | 25 |
| 20 | Cl 7 | 0.0076 0.0185 −0.0000 | 0.42 | 2.533 | 26 |
| 21 | Cl 7 | −0.0077 −0.0004 0.0185 | 0.57 | 2.551 | 22 |
| 22 | Cl 8 | 0.0200 0.0001 0.0001 | 0.83 | 4.331 | 26 |
| 23 | Cl 8 | 0.0076 0.0185 −0.0000 | 0.80 | 3.821 | 22 |
| 24 | Cl 8 | −0.0077 −0.0004 0.0185 | 0.88 | 4.040 | 25 |
| 25 | Cl 9 | 0.0200 0.0001 0.0001 | 1.01 | 4.313 | 26 |
| 26 | Cl 9 | 0.0076 0.0185 −0.0000 | 0.87 | 3.797 | 25 |
| 27 | Cl 9 | −0.0077 −0.0004 0.0185 | 0.67 | 4.014 | 25 |
| 28 | Cl 10 | 0.0200 0.0001 0.0001 | 0.90 | 4.484 | 22 |
| 29 | Cl 10 | 0.0076 0.0185 −0.0000 | 0.54 | 2.539 | 26 |
| 30 | Cl 10 | −0.0077 −0.0004 0.0185 | 0.34 | 2.558 | 25 |
| 31 | Cl 11 | 0.0200 0.0001 0.0001 | 0.37 | 2.052 | 26 |
| 32 | Cl 11 | 0.0076 0.0185 −0.0000 | 0.65 | 4.038 | 25 |
| 33 | Cl 11 | −0.0077 −0.0004 0.0185 | 0.92 | 3.795 | 25 |
| 34 | Cl 12 | 0.0200 0.0001 0.0001 | 0.38 | 2.052 | 25 |
| 35 | Cl 12 | 0.0076 0.0185 −0.0000 | 0.77 | 4.078 | 26 |
| 36 | Cl 12 | −0.0077 −0.0004 0.0185 | 1.00 | 3.774 | 25 |
| 37 | Mn 13 | 0.0200 0.0001 0.0001 | 0.88 | 4.437 | 26 |
| 38 | Mn 13 | 0.0076 0.0185 −0.0000 | 1.02 | 5.598 | 26 |
| 39 | Mn 13 | −0.0077 −0.0004 0.0185 | 1.25 | 5.801 | 26 |
| 40 | Mn 14 | 0.0200 0.0001 0.0001 | 0.85 | 4.378 | 25 |
| 41 | Mn 14 | 0.0076 0.0185 −0.0000 | 1.21 | 5.559 | 25 |
| 42 | Mn 14 | −0.0077 −0.0004 0.0185 | 1.19 | 5.814 | 25 |
| 43 | Mn 15 | 0.0200 0.0001 0.0001 | 0.77 | 4.306 | 25 |
| 44 | Mn 15 | 0.0076 0.0185 −0.0000 | 1.19 | 5.810 | 25 |
| 45 | Mn 15 | −0.0077 −0.0004 0.0185 | 1.18 | 5.617 | 26 |
| 46 | Mn 16 | 0.0200 0.0001 0.0001 | 0.89 | 4.366 | 26 |
| 47 | Mn 16 | 0.0076 0.0185 −0.0000 | 1.26 | 5.792 | 25 |
| 48 | Mn 16 | −0.0077 −0.0004 0.0185 | 1.16 | 5.708 | 22 |
| 49 | Fr 17 | 0.0200 0.0001 0.0001 | 0.37 | 1.811 | 25 |
| 50 | Fr 17 | 0.0076 0.0185 −0.0000 | 0.32 | 1.480 | 25 |
| 51 | Fr 17 | −0.0077 −0.0004 0.0185 | 0.28 | 1.471 | 25 |
| 52 | Fr 18 | 0.0200 0.0001 0.0001 | 0.38 | 1.816 | 26 |
| 53 | Fr 18 | 0.0076 0.0185 −0.0000 | 0.30 | 1.491 | 26 |
| 54 | Fr 18 | −0.0077 −0.0004 0.0185 | 0.30 | 1.487 | 26 |
| 55 | Fr 19 | 0.0200 0.0001 0.0001 | 0.39 | 1.815 | 25 |
| 56 | Fr 19 | 0.0076 0.0185 −0.0000 | 0.25 | 1.481 | 26 |
| 57 | Fr 19 | −0.0077 −0.0004 0.0185 | 0.33 | 1.477 | 25 |
| 58 | Fr 20 | 0.0200 0.0001 0.0001 | 0.28 | 1.813 | 25 |
| 59 | Fr 20 | 0.0076 0.0185 −0.0000 | 0.33 | 1.492 | 26 |
| 60 | Fr 20 | −0.0077 −0.0004 0.0185 | 0.31 | 1.485 | 22 |
| 61 | Cl 1 | −0.0200 −0.0001 −0.0001 | 0.86 | 4.356 | 22 |
| 62 | Cl 1 | −0.0076 −0.0185 0.0000 | 0.79 | 3.826 | 26 |
| 63 | Cl 1 | 0.0077 0.0004 −0.0185 | 0.75 | 4.028 | 22 |
| 64 | Cl 2 | −0.0200 −0.0001 −0.0001 | 0.80 | 4.508 | 25 |
| 65 | Cl 2 | −0.0076 −0.0185 0.0000 | 0.37 | 2.554 | 26 |
| 66 | Cl 2 | 0.0077 0.0004 −0.0185 | 0.62 | 2.548 | 26 |
| 67 | Cl 3 | −0.0200 −0.0001 −0.0001 | 0.44 | 2.053 | 25 |
| 68 | Cl 3 | −0.0076 −0.0185 0.0000 | 0.70 | 4.014 | 25 |
| 69 | Cl 3 | 0.0077 0.0004 −0.0185 | 0.86 | 3.800 | 25 |
| 70 | Cl 4 | −0.0200 −0.0001 −0.0001 | 0.34 | 2.055 | 26 |
| 71 | Cl 4 | −0.0076 −0.0185 0.0000 | 0.64 | 3.966 | 22 |
| 72 | Cl 4 | 0.0077 0.0004 −0.0185 | 0.77 | 3.824 | 25 |
| 73 | Cl 5 | −0.0200 −0.0001 −0.0001 | 0.77 | 4.492 | 26 |
| 74 | Cl 5 | −0.0076 −0.0185 0.0000 | 0.57 | 2.550 | 25 |
| 75 | Cl 5 | 0.0077 0.0004 −0.0185 | 0.50 | 2.549 | 26 |
| 76 | Cl 6 | −0.0200 −0.0001 −0.0001 | 0.97 | 4.318 | 25 |
| 77 | Cl 6 | −0.0076 −0.0185 0.0000 | 0.86 | 3.819 | 22 |
| 78 | Cl 6 | 0.0077 0.0004 −0.0185 | 0.72 | 4.031 | 26 |
| 79 | Cl 7 | −0.0200 −0.0001 −0.0001 | 1.09 | 4.320 | 22 |
| 80 | Cl 7 | −0.0076 −0.0185 0.0000 | 0.59 | 2.543 | 25 |
| 81 | Cl 7 | 0.0077 0.0004 −0.0185 | 0.46 | 2.548 | 22 |
| 82 | Cl 8 | −0.0200 −0.0001 −0.0001 | 0.94 | 4.516 | 26 |
| 83 | Cl 8 | −0.0076 −0.0185 0.0000 | 0.77 | 4.012 | 22 |
| 84 | Cl 8 | 0.0077 0.0004 −0.0185 | 0.70 | 3.829 | 25 |
| 85 | Cl 9 | −0.0200 −0.0001 −0.0001 | 0.75 | 4.493 | 26 |
| 86 | Cl 9 | −0.0076 −0.0185 0.0000 | 0.70 | 4.033 | 25 |
| 87 | Cl 9 | 0.0077 0.0004 −0.0185 | 0.90 | 3.794 | 25 |
| 88 | Cl 10 | −0.0200 −0.0001 −0.0001 | 0.87 | 4.309 | 26 |
| 89 | Cl 10 | −0.0076 −0.0185 0.0000 | 0.48 | 2.547 | 22 |
| 90 | Cl 10 | 0.0077 0.0004 −0.0185 | 0.68 | 2.540 | 26 |
| 91 | Cl 11 | −0.0200 −0.0001 −0.0001 | 0.45 | 2.047 | 25 |
| 92 | Cl 11 | −0.0076 −0.0185 0.0000 | 0.91 | 3.813 | 25 |
| 93 | Cl 11 | 0.0077 0.0004 −0.0185 | 0.64 | 4.000 | 26 |
| 94 | Cl 12 | −0.0200 −0.0001 −0.0001 | 0.45 | 2.047 | 26 |
| 95 | Cl 12 | −0.0076 −0.0185 0.0000 | 0.81 | 3.840 | 22 |
| 96 | Cl 12 | 0.0077 0.0004 −0.0185 | 0.55 | 3.974 | 26 |
| 97 | Mn 13 | −0.0200 −0.0001 −0.0001 | 0.81 | 4.184 | 25 |
| 98 | Mn 13 | −0.0076 −0.0185 0.0000 | 1.35 | 6.275 | 25 |
| 99 | Mn 13 | 0.0077 0.0004 −0.0185 | 1.17 | 6.244 | 25 |
| 100 | Mn 14 | −0.0200 −0.0001 −0.0001 | 0.83 | 4.232 | 25 |
| 101 | Mn 14 | −0.0076 −0.0185 0.0000 | 1.13 | 6.202 | 25 |
| 102 | Mn 14 | 0.0077 0.0004 −0.0185 | 1.25 | 6.334 | 25 |
| 103 | Mn 15 | −0.0200 −0.0001 −0.0001 | 0.90 | 4.310 | 25 |
| 104 | Mn 15 | −0.0076 −0.0185 0.0000 | 1.19 | 6.186 | 25 |
| 105 | Mn 15 | 0.0077 0.0004 −0.0185 | 1.24 | 6.315 | 25 |
| 106 | Mn 16 | −0.0200 −0.0001 −0.0001 | 0.79 | 4.252 | 22 |
| 107 | Mn 16 | −0.0076 −0.0185 0.0000 | 1.10 | 6.129 | 26 |
| 108 | Mn 16 | 0.0077 0.0004 −0.0185 | 1.30 | 6.349 | 25 |
| 109 | Fr 17 | −0.0200 −0.0001 −0.0001 | 0.35 | 1.809 | 26 |
| 110 | Fr 17 | −0.0076 −0.0185 0.0000 | 0.28 | 1.477 | 22 |
| 111 | Fr 17 | 0.0077 0.0004 −0.0185 | 0.31 | 1.470 | 25 |
| 112 | Fr 18 | −0.0200 −0.0001 −0.0001 | 0.35 | 1.814 | 26 |
| 113 | Fr 18 | −0.0076 −0.0185 0.0000 | 0.30 | 1.489 | 25 |
| 114 | Fr 18 | 0.0077 0.0004 −0.0185 | 0.29 | 1.485 | 25 |
| 115 | Fr 19 | −0.0200 −0.0001 −0.0001 | 0.33 | 1.811 | 26 |
| 116 | Fr 19 | −0.0076 −0.0185 0.0000 | 0.34 | 1.476 | 26 |
| 117 | Fr 19 | 0.0077 0.0004 −0.0185 | 0.26 | 1.475 | 26 |
| 118 | Fr 20 | −0.0200 −0.0001 −0.0001 | 0.44 | 1.812 | 25 |
| 119 | Fr 20 | −0.0076 −0.0185 0.0000 | 0.27 | 1.487 | 25 |
| 120 | Fr 20 | 0.0077 0.0004 −0.0185 | 0.29 | 1.484 | 25 |

## The run that the report quotes

```
DAV:  19    -0.420409366979E+03   -0.42451E-04   -0.89701E-06  6104   0.197E-02    0.967E-03
DAV:  20    -0.420409377795E+03   -0.10816E-04   -0.16243E-06  4016   0.122E-02    0.545E-03
DAV:  21    -0.420409383549E+03   -0.57546E-05   -0.16170E-06  3928   0.123E-02    0.222E-03
DAV:  22    -0.420409385188E+03   -0.16383E-05   -0.44282E-07  3288   0.112E-02    0.113E-03
DAV:  23    -0.420409387414E+03   -0.22264E-05   -0.34567E-07  3144   0.982E-03    0.513E-04
DAV:  24    -0.420409389691E+03   -0.22771E-05   -0.26982E-07  3000   0.966E-03    0.227E-04
DAV:  25    -0.420409390134E+03   -0.44257E-06   -0.21000E-07  2832   0.763E-03
   1 F= -.42040939E+03 E0= -.42040939E+03  d E =-.489358E-12  mag=    20.0000
```

```
  FREE ENERGIE OF THE ION-ELECTRON SYSTEM (eV)
  ---------------------------------------------------
  free  energy   TOTEN  =      -420.40939013 eV

  energy  without entropy=     -420.40939013  energy(sigma->0) =     -420.40939013
 POSITION                                       TOTAL-FORCE (eV/Angst)
 -----------------------------------------------------------------------------------
      1.90424      3.62226      1.21056        -0.007956      0.001922      0.003326
      5.34579      7.97184      5.63252         0.013371     -0.016088      0.000012
     -0.04441      5.58413      7.94750         0.001866      0.001611      0.001823
     -0.01344      1.24800      3.53528        -0.001426      0.010715     -0.043977
      5.37126      3.63233      1.22240         0.001507      0.005929      0.002640
      1.87577      7.95812      5.62331         0.006996      0.003663     -0.006984
      9.19318      7.23691      2.03807         0.007696      0.004999      0.002492
      1.70453      2.70812      6.45173         0.014078      0.002774     -0.012600
      5.35716      7.22828      2.02361        -0.003861      0.002688      0.006188
      5.54405      2.71641      6.45776         0.006740     -0.007234      0.001076
     -0.03150      0.55786      8.54857         0.004423      0.015270     -0.035786
      3.62267      5.08161      4.12709         0.002380     -0.000532     -0.007117
      3.61680      7.59084      3.82504        -0.008170     -0.022455     -0.014537
     -0.03686      3.07075      8.24796        -0.007317     -0.033461     -0.011098
      3.62942      5.42633      1.61644         0.002404     -0.004341     -0.001936
     -0.01356      0.90448      6.02184        -0.039123      0.026281      0.123604
      3.62298      0.49321      8.63590         0.002097      0.000834     -0.003140
      7.27627      5.01575      4.21213        -0.000697      0.002863      0.000068
      3.61059      5.66804      7.88608        -0.001588      0.005911     -0.001576
      3.63720      1.33578      3.47111         0.006579     -0.001349     -0.002479
 -----------------------------------------------------------------------------------
    total drift:                               -0.000169     -0.016241     -0.006344
```

Further known sources of error: the phonons' missing dipole–dipole term.
